# A search under pressure: Cs15Na3Nb2V2AsPO24

DFT here is VASP in r²SCAN+rVV10.

S3 at 5 GPa, as DFT relaxed it:
P1; a 8.145, b 8.341, c 13.884, α 89.8, β 74.3, γ 88.2
Cs 0.999 0.238 0.509
Cs 0.831 0.731 0.838
Cs 0.174 0.749 0.175
Cs 0.999 0.756 0.502
Cs 0.843 0.278 0.810
Cs 0.152 0.236 0.211
Cs 0.398 0.508 0.329
Cs 0.609 0.561 0.652
Cs 0.061 0.472 0.001
Cs 0.683 0.251 0.156
Cs 0.501 0.248 0.502
Cs 0.674 0.782 0.126
Cs 0.787 0.952 0.336
Cs 0.215 0.945 0.695
Cs 0.450 0.065 0.967
Na 0.475 0.773 0.482
Na 0.331 0.310 0.793
Na 0.345 0.700 0.863
Nb 0.010 0.008 0.981
Nb 0.653 0.999 0.677
V 0.844 0.495 0.333
V 0.169 0.496 0.660
As 0.510 0.514 0.993
P 0.320 0.986 0.363
O 0.697 0.600 0.424
O 0.961 0.533 0.660
O 0.387 0.433 0.099
O 0.042 0.517 0.349
O 0.210 0.570 0.766
O 0.716 0.482 0.992
O 0.200 0.294 0.663
O 0.094 0.804 0.946
O 0.799 0.296 0.342
O 0.301 0.575 0.554
O 0.146 0.160 0.902
O 0.846 0.558 0.215
O 0.289 0.985 0.477
O 0.635 0.927 0.555
O 0.795 0.029 0.964
O 0.439 0.841 0.319
O 0.877 0.983 0.678
O 0.986 0.029 0.116
O 0.582 0.212 0.696
O 0.469 0.440 0.889
O 0.147 0.973 0.339
O 0.526 0.872 0.777
O 0.465 0.714 0.995
O 0.404 0.143 0.320
Cs has 5 to 8 O at 2.72–3.44 Å; Na has 5 O at 2.20–2.44 Å; Nb has 4 O at 1.83–1.85 Å; V has 4 O at 1.70–1.72 Å; As has 4 O at 1.69–1.70 Å; P has 4 O at 1.54 Å.

VASP's OSZICAR for S3 at 5 GPa, and the stress from its OUTCAR, to which the script adds a correction for the finite basis (the Pulay stress):
       N       E                     dE             d eps       ncg     rms          rms(c)
DAV:   1    -0.761540736442E+03   -0.76154E+03   -0.14175E+01  8080   0.293E+01    0.269E+01
DAV:   2    -0.761147223823E+03    0.39351E+00   -0.85833E+00  8816   0.303E+01    0.143E+01
DAV:   3    -0.760644378506E+03    0.50285E+00   -0.63188E+00  8584   0.328E+01    0.100E+01
DAV:   4    -0.759632244265E+03    0.10121E+01   -0.10322E+00  8832   0.100E+01    0.220E+00
DAV:   5    -0.759639383892E+03   -0.71396E-02   -0.29873E-01  8858   0.335E+00    0.193E+00
DAV:   6    -0.759634776843E+03    0.46070E-02   -0.20156E-02  8880   0.102E+00    0.960E-01
DAV:   7    -0.759634771716E+03    0.51268E-05   -0.42415E-03  8969   0.646E-01    0.719E-01
DAV:   8    -0.759632969043E+03    0.18027E-02   -0.24954E-03  8632   0.442E-01    0.322E-01
DAV:   9    -0.759632596837E+03    0.37221E-03   -0.88144E-04  7993   0.236E-01    0.166E-01
DAV:  10    -0.759632542140E+03    0.54697E-04   -0.18702E-04  7128   0.926E-02    0.354E-02
DAV:  11    -0.759632534531E+03    0.76083E-05   -0.12503E-05  4112   0.328E-02
   1 F= -.75963253E+03 E0= -.75963253E+03  d E =-.253679E-16
  in kB      48.49241    48.37878    48.38090    -0.00229     0.03356    -0.03411
  external pressure =       48.42 kB  Pullay stress =        0.00 kB

S1 at 5 GPa, as DFT relaxed it:
P1; a 8.152, b 8.381, c 13.801, α 89.8, β 74.6, γ 88.3
Cs 0.590 0.520 0.793
Cs 0.069 0.502 0.848
Cs 0.689 0.267 0.001
Cs 0.965 0.801 0.663
Cs 0.566 0.997 0.826
Cs 0.911 0.477 0.192
Cs 0.753 0.987 0.491
Cs 0.143 0.193 0.345
Cs 0.295 0.689 0.045
Cs 0.918 0.019 0.164
Cs 0.248 0.510 0.492
Cs 0.085 0.963 0.872
Cs 0.756 0.523 0.486
Cs 0.346 0.249 0.668
Cs 0.537 0.801 0.300
Na 0.279 0.973 0.512
Na 0.401 0.051 0.141
Na 0.422 0.442 0.205
Nb 0.902 0.254 0.665
Nb 0.742 0.740 0.017
V 0.100 0.759 0.320
V 0.584 0.256 0.339
As 0.239 0.235 0.009
P 0.431 0.765 0.635
O 0.952 0.467 0.659
O 0.461 0.763 0.519
O 0.281 0.036 0.010
O 0.956 0.726 0.036
O 0.613 0.580 0.091
O 0.690 0.235 0.646
O 0.645 0.936 0.060
O 0.059 0.144 0.565
O 0.279 0.311 0.114
O 0.771 0.727 0.880
O 0.790 0.223 0.341
O 0.177 0.566 0.296
O 0.893 0.768 0.318
O 0.034 0.269 0.009
O 0.116 0.820 0.436
O 0.364 0.312 0.903
O 0.550 0.457 0.337
O 0.215 0.884 0.231
O 0.896 0.181 0.793
O 0.339 0.614 0.681
O 0.320 0.915 0.676
O 0.450 0.174 0.443
O 0.605 0.773 0.659
O 0.546 0.182 0.232
Cs has 5 to 8 O at 2.72–3.49 Å; Na has 5 O at 2.20–2.45 Å; Nb has 4 O at 1.83–1.85 Å; V has 4 O at 1.70–1.71 Å; As has 4 O at 1.68–1.70 Å; P has 4 O at 1.54–1.55 Å.

VASP's OSZICAR for S1 at 5 GPa, and the stress from its OUTCAR, to which the script adds a correction for the finite basis (the Pulay stress):
       N       E                     dE             d eps       ncg     rms          rms(c)
DAV:   1    -0.760665955658E+03   -0.76067E+03   -0.12425E+01  8064   0.234E+01    0.267E+01
DAV:   2    -0.760506708797E+03    0.15925E+00   -0.49903E+00  8928   0.236E+01    0.123E+01
DAV:   3    -0.760730677478E+03   -0.22397E+00   -0.46783E+00  8880   0.275E+01    0.979E+00
DAV:   4    -0.759624987825E+03    0.11057E+01   -0.96356E-01  8896   0.103E+01    0.234E+00
DAV:   5    -0.759642774249E+03   -0.17786E-01   -0.35581E-01  8840   0.355E+00    0.222E+00
DAV:   6    -0.759632334206E+03    0.10440E-01   -0.27722E-02  8776   0.134E+00    0.119E+00
DAV:   7    -0.759631164147E+03    0.11701E-02   -0.49159E-03  9145   0.677E-01    0.911E-01
DAV:   8    -0.759629635903E+03    0.15282E-02   -0.23318E-03  8600   0.372E-01    0.300E-01
DAV:   9    -0.759629028496E+03    0.60741E-03   -0.11403E-03  7945   0.297E-01    0.114E-01
DAV:  10    -0.759629004986E+03    0.23509E-04   -0.22524E-04  7104   0.922E-02    0.273E-02
DAV:  11    -0.759628989196E+03    0.15790E-04   -0.12713E-05  4033   0.351E-02    0.160E-02
DAV:  12    -0.759628985765E+03    0.34305E-05   -0.73282E-06  4024   0.253E-02
   1 F= -.75962899E+03 E0= -.75962899E+03  d E =-.443547E-14
  in kB      47.84070    48.20737    48.27186     0.03696    -0.03096     0.01429
  external pressure =       48.11 kB  Pullay stress =        0.00 kB

S13 at 5 GPa, as DFT relaxed it:
P1; a 8.145, b 8.381, c 13.816, α 89.7, β 74.5, γ 88.2
Cs 0.604 0.507 0.814
Cs 0.067 0.496 0.868
Cs 0.699 0.204 0.996
Cs 0.974 0.727 0.659
Cs 0.595 0.026 0.784
Cs 0.912 0.490 0.174
Cs 0.747 0.979 0.502
Cs 0.419 0.500 0.167
Cs 0.130 0.197 0.363
Cs 0.315 0.757 0.992
Cs 0.913 0.006 0.167
Cs 0.092 0.994 0.834
Cs 0.757 0.530 0.475
Cs 0.368 0.311 0.633
Cs 0.525 0.812 0.317
Na 0.266 0.948 0.527
Na 0.392 0.022 0.146
Na 0.252 0.563 0.460
Nb 0.929 0.259 0.645
Nb 0.569 0.249 0.342
V 0.761 0.745 0.997
V 0.086 0.746 0.325
As 0.234 0.240 0.023
P 0.425 0.762 0.654
O 0.063 0.415 0.569
O 0.391 0.694 0.557
O 0.362 0.081 0.975
O 0.959 0.767 0.013
O 0.717 0.547 0.005
O 0.715 0.276 0.625
O 0.614 0.849 0.089
O 0.018 0.058 0.609
O 0.203 0.235 0.149
O 0.764 0.808 0.878
O 0.794 0.234 0.342
O 0.118 0.545 0.328
O 0.879 0.782 0.324
O 0.044 0.229 0.998
O 0.125 0.820 0.432
O 0.328 0.410 0.976
O 0.499 0.461 0.361
O 0.219 0.826 0.219
O 0.900 0.278 0.781
O 0.311 0.684 0.748
O 0.386 0.944 0.657
O 0.445 0.123 0.443
O 0.614 0.731 0.653
O 0.550 0.176 0.220
Cs has 4 to 8 O at 2.75–3.67 Å; Na has 5 O at 2.20–2.49 Å; Nb has 4 O at 1.83–1.85 Å; V has 4 O at 1.70–1.72 Å; As has 4 O at 1.68–1.69 Å; P has 4 O at 1.54–1.55 Å.

VASP's OSZICAR for S13 at 5 GPa, and the stress from its OUTCAR, to which the script adds a correction for the finite basis (the Pulay stress):
       N       E                     dE             d eps       ncg     rms          rms(c)
DAV:   1    -0.761507513718E+03   -0.76151E+03   -0.13875E+01  8096   0.287E+01    0.277E+01
DAV:   2    -0.761071615697E+03    0.43590E+00   -0.83643E+00  8792   0.301E+01    0.141E+01
DAV:   3    -0.760689170742E+03    0.38244E+00   -0.64290E+00  8672   0.332E+01    0.103E+01
DAV:   4    -0.759593378434E+03    0.10958E+01   -0.10821E+00  8776   0.102E+01    0.242E+00
DAV:   5    -0.759601015053E+03   -0.76366E-02   -0.34200E-01  8864   0.366E+00    0.223E+00
DAV:   6    -0.759594079564E+03    0.69355E-02   -0.24568E-02  8808   0.118E+00    0.106E+00
DAV:   7    -0.759594336257E+03   -0.25669E-03   -0.46459E-03  8952   0.673E-01    0.797E-01
DAV:   8    -0.759592582000E+03    0.17543E-02   -0.23994E-03  8384   0.445E-01    0.397E-01
DAV:   9    -0.759591989525E+03    0.59248E-03   -0.10632E-03  8120   0.281E-01    0.206E-01
DAV:  10    -0.759591935008E+03    0.54517E-04   -0.20376E-04  6856   0.895E-02    0.496E-02
DAV:  11    -0.759591905672E+03    0.29336E-04   -0.18442E-05  4320   0.512E-02    0.276E-02
DAV:  12    -0.759591900817E+03    0.48549E-05   -0.25696E-05  4704   0.473E-02
   1 F= -.75959190E+03 E0= -.75959190E+03  d E =-.498854E-13
  in kB      47.64070    47.96448    47.89368    -0.01174    -0.03887     0.04371
  external pressure =       47.83 kB  Pullay stress =        0.00 kB

Cs2NaAsO4 at 5 GPa, as DFT relaxed it:
P21/m; a 5.815, b 5.884, c 7.996, α 90.0, β 91.9, γ 90.0
Cs 2e 0.335 0.250 0.809
Cs 2e 0.806 0.250 0.500
Na 2e 0.136 0.750 0.979
As 2e 0.284 0.250 0.242
O 4f 0.868 0.980 0.825
O 2e 0.452 0.750 0.839
O 2e 0.690 0.750 0.548
Cs has 6 or 7 O at 2.86–3.15 Å; Na has 5 O at 2.18–2.38 Å; As has 4 O at 1.68–1.69 Å.

VASP's OSZICAR for Cs2NaAsO4 at 5 GPa, and the stress from its OUTCAR, to which the script adds a correction for the finite basis (the Pulay stress):
       N       E                     dE             d eps       ncg     rms          rms(c)
DAV:   1    -0.216958783135E+03   -0.21696E+03   -0.30048E+00  4520   0.130E+01    0.322E+00
DAV:   2    -0.216921408729E+03    0.37374E-01   -0.36344E-01  5088   0.503E+00    0.200E+00
DAV:   3    -0.216918097502E+03    0.33112E-02   -0.94967E-02  5376   0.180E+00    0.721E-01
DAV:   4    -0.216918176621E+03   -0.79119E-04   -0.37345E-02  6176   0.149E+00    0.357E-01
DAV:   5    -0.216916367956E+03    0.18087E-02   -0.59217E-03  6056   0.656E-01    0.114E-01
DAV:   6    -0.216916436701E+03   -0.68745E-04   -0.10482E-03  5640   0.179E-01    0.752E-02
DAV:   7    -0.216916409652E+03    0.27049E-04   -0.77696E-05  5032   0.742E-02    0.452E-02
DAV:   8    -0.216916381390E+03    0.28263E-04   -0.44649E-05  4896   0.492E-02    0.105E-02
DAV:   9    -0.216916375951E+03    0.54382E-05   -0.75454E-06  3032   0.272E-02    0.302E-03
DAV:  10    -0.216916375364E+03    0.58763E-06   -0.21605E-06  2496   0.104E-02
   1 F= -.21691638E+03 E0= -.21691638E+03  d E =-.229901E-14
  in kB      48.95445    48.92913    49.03390     0.00000     0.00000     0.01843
  external pressure =       48.97 kB  Pullay stress =        0.00 kB

Cs3VO4 at 5 GPa, as DFT relaxed it:
Pnma; a 8.086, b 9.593, c 8.224, α 90.0, β 90.0, γ 90.0
Cs 4c 0.681 0.250 0.438
Cs 8d 0.536 0.964 0.215
V 4c 0.734 0.250 0.994
O 8d 0.834 0.399 0.052
O 4c 0.724 0.250 0.786
O 4c 0.538 0.250 0.072
Cs has 5 or 7 O at 2.84–3.23 Å; V has 4 O at 1.71 Å.

VASP's OSZICAR for Cs3VO4 at 5 GPa, and the stress from its OUTCAR, to which the script adds a correction for the finite basis (the Pulay stress):
       N       E                     dE             d eps       ncg     rms          rms(c)
DAV:   1    -0.547757548199E+03   -0.54776E+03   -0.87239E+00  4640   0.284E+01    0.813E+00
DAV:   2    -0.547652559794E+03    0.10499E+00   -0.41660E+00  4808   0.320E+01    0.795E+00
DAV:   3    -0.546831181620E+03    0.82138E+00   -0.11505E+00  4720   0.198E+01    0.309E+00
DAV:   4    -0.546840842961E+03   -0.96613E-02   -0.15584E-01  4920   0.216E+00    0.203E+00
DAV:   5    -0.546840949195E+03   -0.10623E-03   -0.28847E-02  5016   0.110E+00    0.759E-01
DAV:   6    -0.546839966709E+03    0.98249E-03   -0.52072E-03  4984   0.714E-01    0.273E-01
DAV:   7    -0.546839885406E+03    0.81303E-04   -0.11150E-03  4992   0.214E-01    0.129E-01
DAV:   8    -0.546839907723E+03   -0.22317E-04   -0.87256E-05  3632   0.786E-02    0.462E-02
DAV:   9    -0.546839902882E+03    0.48410E-05   -0.88812E-06  2240   0.379E-02
   1 F= -.54683990E+03 E0= -.54683990E+03  d E =-.291281E-13
  in kB      46.59640    46.38735    46.38600     0.00000     0.00000     0.00000
  external pressure =       46.46 kB  Pullay stress =        0.00 kB

Cs3NbO4 at 5 GPa, as DFT relaxed it:
P-1; a 6.547, b 6.892, c 7.825, α 106.5, β 93.5, γ 105.6
Cs 2i 0.173 0.769 0.180
Cs 2i 0.325 0.249 0.051
Cs 2i 0.336 0.227 0.566
Nb 2i 0.159 0.696 0.671
O 2i 0.174 0.546 0.428
O 2i 0.993 0.108 0.258
O 2i 0.790 0.447 0.170
O 2i 0.428 0.897 0.721
Cs has 5 or 7 O at 2.78–3.44 Å; Nb has 4 O at 1.86–1.92 Å.

VASP's OSZICAR for Cs3NbO4 at 5 GPa, and the stress from its OUTCAR, to which the script adds a correction for the finite basis (the Pulay stress):
       N       E                     dE             d eps       ncg     rms          rms(c)
DAV:   1    -0.293554599932E+03   -0.29355E+03   -0.51662E+00  5872   0.137E+01    0.253E+01
DAV:   2    -0.293500953087E+03    0.53647E-01   -0.24057E-01  6368   0.412E+00    0.130E+01
DAV:   3    -0.293479681897E+03    0.21271E-01   -0.18237E-01  6248   0.195E+00    0.574E+00
DAV:   4    -0.293478284361E+03    0.13975E-02   -0.42436E-02  6224   0.131E+00    0.106E+00
DAV:   5    -0.293478098350E+03    0.18601E-03   -0.21753E-03  6672   0.296E-01    0.851E-01
DAV:   6    -0.293478049590E+03    0.48760E-04   -0.96838E-04  6400   0.197E-01    0.195E-01
DAV:   7    -0.293478044589E+03    0.50015E-05   -0.26563E-04  7072   0.157E-01    0.117E-01
DAV:   8    -0.293478037987E+03    0.66017E-05   -0.29846E-05  5496   0.306E-02    0.648E-02
DAV:   9    -0.293478030309E+03    0.76780E-05   -0.29837E-05  5456   0.349E-02    0.865E-02
DAV:  10    -0.293478028432E+03    0.18770E-05   -0.41118E-06  3376   0.201E-02
   1 F= -.29347803E+03 E0= -.29347803E+03  d E =-.323188E-39
  in kB      48.14970    48.04850    47.86253     0.03102     0.04033     0.22768
  external pressure =       48.02 kB  Pullay stress =        0.00 kB

Na3NbO4 at 5 GPa, as DFT relaxed it:
C2/m; a 10.843, b 12.660, c 5.559, α 90.0, β 109.2, γ 90.0
Na 4e 0.250 0.750 0.000
Na 4h 0.500 0.760 0.500
Na 2c 0.000 0.000 0.500
Na 8j 0.752 0.129 0.477
Na 4g 0.500 0.124 0.000
Na 2d 0.500 0.000 0.500
Nb 4i 0.263 0.000 0.027
Nb 4g 0.500 0.635 0.000
O 8j 0.357 0.889 0.233
O 8j 0.879 0.113 0.199
O 4i 0.650 0.000 0.214
O 8j 0.392 0.732 0.772
O 4i 0.886 0.000 0.797
Na has 6 O at 2.22–2.62 Å; Nb has 6 O at 1.87–2.19 Å.

VASP's OSZICAR for Na3NbO4 at 5 GPa, and the stress from its OUTCAR, to which the script adds a correction for the finite basis (the Pulay stress):
       N       E                     dE             d eps       ncg     rms          rms(c)
DAV:   1    -0.314987849966E+03   -0.31499E+03   -0.64836E+00  5956   0.153E+01    0.310E+01
DAV:   2    -0.314811050628E+03    0.17680E+00   -0.55285E-01  6792   0.602E+00    0.155E+01
DAV:   3    -0.314808688247E+03    0.23624E-02   -0.16797E-01  7604   0.287E+00    0.577E+00
DAV:   4    -0.314800748288E+03    0.79400E-02   -0.28678E-02  7520   0.129E+00    0.219E+00
DAV:   5    -0.314800623306E+03    0.12498E-03   -0.54689E-03  7364   0.359E-01    0.389E-01
DAV:   6    -0.314799216846E+03    0.14065E-02   -0.17931E-03  7424   0.332E-01    0.575E-01
DAV:   7    -0.314799101689E+03    0.11516E-03   -0.21437E-04  7040   0.149E-01    0.617E-02
DAV:   8    -0.314798963330E+03    0.13836E-03   -0.63757E-05  6240   0.346E-02    0.562E-02
DAV:   9    -0.314798916342E+03    0.46988E-04   -0.98138E-06  3472   0.365E-02    0.172E-02
DAV:  10    -0.314798904641E+03    0.11701E-04   -0.58563E-06  3192   0.132E-02    0.742E-03
DAV:  11    -0.314798899310E+03    0.53305E-05   -0.21573E-06  3056   0.111E-02
   1 F= -.31479890E+03 E0= -.31479890E+03  d E =-.571526E-51
  in kB      47.50227    47.45895    47.21632     0.00000    -0.00000     0.09213
  external pressure =       47.39 kB  Pullay stress =        0.00 kB

Cs2NaPO4 at 5 GPa, as DFT relaxed it:
P21/m; a 5.698, b 5.772, c 7.845, α 90.0, β 91.7, γ 90.0
Cs 2e 0.835 0.250 0.804
Cs 2e 0.304 0.250 0.499
Na 2e 0.640 0.750 0.980
P 2e 0.785 0.250 0.236
O 4f 0.353 0.966 0.826
O 2e 0.968 0.750 0.840
O 2e 0.191 0.750 0.569
Cs has 7 or 10 O at 2.86–3.37 Å; Na has 5 O at 2.20–2.36 Å; P has 4 O at 1.54–1.55 Å.

VASP's OSZICAR for Cs2NaPO4 at 5 GPa, and the stress from its OUTCAR, to which the script adds a correction for the finite basis (the Pulay stress):
       N       E                     dE             d eps       ncg     rms          rms(c)
DAV:   1    -0.214407458964E+03   -0.21441E+03   -0.49826E+00  3696   0.939E+00    0.401E+00
DAV:   2    -0.214234250705E+03    0.17321E+00   -0.76156E-01  5016   0.720E+00    0.236E+00
DAV:   3    -0.214231851452E+03    0.23993E-02   -0.23742E-01  4904   0.232E+00    0.125E+00
DAV:   4    -0.214230720856E+03    0.11306E-02   -0.54783E-02  4832   0.163E+00    0.802E-01
DAV:   5    -0.214229943090E+03    0.77777E-03   -0.23655E-02  4816   0.922E-01    0.250E-01
DAV:   6    -0.214229012351E+03    0.93074E-03   -0.42622E-03  4616   0.452E-01    0.129E-01
DAV:   7    -0.214229009743E+03    0.26083E-05   -0.51542E-04  4832   0.981E-02    0.395E-02
DAV:   8    -0.214229008767E+03    0.97571E-06   -0.26414E-05  4280   0.341E-02
   1 F= -.21422901E+03 E0= -.21422901E+03  d E =-.420853E-11
  in kB      48.40762    48.46576    48.67882     0.00000     0.00000     0.15065
  external pressure =       48.52 kB  Pullay stress =        0.00 kB
